# Powder patterns and thermal motion: Ti2Sn3S7O28, polymorph S9

DFT here is VASP in r²SCAN+rVV10.

The nominal charges in Ti2Sn3S7O28 are Ti +4, Sn +2, S +6 and O -2.

Conventional cell of polymorph S9 at 300 K, from DFT's static cell and the learned potential's expansion by zero-point and thermal motion together
| Space group | a (Å) | b | c | α (°) | β | γ |
| --- | --- | --- | --- | --- | --- | --- |
| P1 | 4.959 | 9.546 | 12.330 | 76.2 | 81.8 | 84.6 |

Its highest X-ray peaks from 2θ = 3.1° to 70°, simulated for a wavelength of 1.5406 Å and lines 0.12° wide, each given by the reflection that adds the most at its top, and how far the learned potential's own cell would shift that
| h k l | d (Å) | 2θ (°) | Peak's height (highest = 100) | Shift in 2θ (°) |
| --- | --- | --- | --- | --- |
| 0 1 −1 | 6.604 | 13.40 | 59 | −0.02 |
| 0 1 2 | 5.617 | 15.77 | 74 | −0.06 |
| 0 2 0 | 4.626 | 19.17 | 72 | −0.12 |
| 1 0 −1 | 4.342 | 20.44 | 58 | 0.00 |
| 1 0 2 | 4.033 | 22.02 | 100 | −0.11 |
| −1 2 2 | 2.959 | 30.17 | 91 | −0.23 |

Mean square displacements in S9 at 300 K, in the learned potential (Å²)
| O | S | Ti | Sn |
| --- | --- | --- | --- |
| 0.0181 | 0.0126 | 0.0098 | 0.0133 |

Limits and warnings
Texture, absorption, anomalous scattering and diffuse scattering are left out.
With the force constants interpolated between the supercell's own wave vectors, S9 has imaginary modes down to 0.22i THz, which are left out of any sum that meets them. At q = (−1/21, −2/21, −2/21) in the conventional cell's reciprocal axes, interpolation gives 0.22i THz, and a supercell that holds that wave vector gives 0.33 THz. So that mode is an artefact of the interpolation.
In S9 43% of the rms force at 600 K isn't harmonic, so its values at that temperature and above are rough.
No separate long-range electric term is added to the phonons, so the splitting of longitudinal from transverse optical modes is missing at Γ and rough near it.




Further known sources of error: the form of the fit or interpolation.